# Searches of neighbouring compositions: EuAs3W3O18

DFT here is VASP in r²SCAN+rVV10. “The potential” is a learned interatomic potential.

EuAsW2O10, as DFT relaxed it:
Cm; a 7.395, b 7.242, c 6.855, α 90.0, β 91.3, γ 90.0
Eu 2a 0.145 0.500 0.262
As 2a 0.649 0.500 0.294
W 4b 0.129 0.250 0.736
O 2a 0.096 0.500 0.629
O 4b 0.153 0.202 0.427
O 2a 0.445 0.500 0.183
O 4b 0.892 0.805 0.705
O 4b 0.136 0.310 0.981
O 2a 0.698 0.500 0.758
O 2a 0.843 0.500 0.177
Eu has 7 O at 2.29–2.55 Å; As has 4 O at 1.67–1.73 Å; W has 6 O at 1.74–2.15 Å.

The relaxation of EuAsW2O10 on the coarser k-mesh, printed by the script:
step   energy/eV  volume/Å³  force/(eV/Å)  pressure/GPa  cycles
   1  -249.35684    183.622        0.5589         1.717      34
   2  -249.32928    179.972        0.5703         2.699      26
   3  -249.38633    184.279        0.2191        -0.026      24
   4  -249.38921    183.677        0.0857         0.097      21
   5  -249.38954    183.566        0.0412         0.159      19
   6  -249.39031    183.678        0.0409          0.55      12
   7  -249.38735     184.84        0.0784        -0.455      18
   8   -249.3904    184.076        0.0175        -0.085      18
   9  -249.39043    183.937        0.0105        -0.048      18
  10  -249.39012    183.526        0.0132         0.111      15

VASP's OSZICAR for EuAsW2O10, on the final 5×5×4 k-mesh:
       N       E                     dE             d eps       ncg     rms          rms(c)
DAV:   1     0.224025755023E+04    0.22403E+04   -0.59565E+04 15296   0.442E+03
DAV:   2     0.255910581670E+03   -0.19843E+04   -0.18206E+04 14632   0.127E+03
DAV:   3    -0.254298060915E+03   -0.51021E+03   -0.47527E+03 14416   0.430E+02
DAV:   4    -0.308284078855E+03   -0.53986E+02   -0.52698E+02 14752   0.148E+02
DAV:   5    -0.311392309415E+03   -0.31082E+01   -0.30696E+01 16992   0.402E+01
DAV:   6    -0.311544942356E+03   -0.15263E+00   -0.15198E+00 18976   0.713E+00    0.777E+01
DAV:   7    -0.253375939819E+03    0.58169E+02   -0.24372E+01 16400   0.334E+01    0.696E+01
DAV:   8    -0.248807951549E+03    0.45680E+01   -0.27194E+01 17960   0.332E+01    0.608E+01
DAV:   9    -0.249319081586E+03   -0.51113E+00   -0.74722E+00 16184   0.371E+01    0.419E+01
DAV:  10    -0.249308072056E+03    0.11010E-01   -0.21704E+00 16992   0.125E+01    0.196E+01
DAV:  11    -0.249399922843E+03   -0.91851E-01   -0.95673E-01 18096   0.111E+01    0.135E+01
DAV:  12    -0.249461484228E+03   -0.61561E-01   -0.31007E-01 18416   0.491E+00    0.142E+01
DAV:  13    -0.249370112152E+03    0.91372E-01   -0.12433E+00 17064   0.130E+01    0.733E+00
DAV:  14    -0.249388358511E+03   -0.18246E-01   -0.93729E-02 16600   0.279E+00    0.367E+00
DAV:  15    -0.249400137663E+03   -0.11779E-01   -0.56520E-02 19048   0.244E+00    0.294E+00
DAV:  16    -0.249399409460E+03    0.72820E-03   -0.79858E-03 17832   0.518E-01    0.268E+00
DAV:  17    -0.249400423782E+03   -0.10143E-02   -0.19906E-03 19376   0.328E-01    0.274E+00
DAV:  18    -0.249402265199E+03   -0.18414E-02   -0.28363E-03 17360   0.385E-01    0.286E+00
DAV:  19    -0.249399875076E+03    0.23901E-02   -0.17981E-02 17048   0.155E+00    0.290E+00
DAV:  20    -0.249390738264E+03    0.91368E-02   -0.29651E-02 16344   0.246E+00    0.150E+00
DAV:  21    -0.249394529008E+03   -0.37907E-02   -0.16025E-02 17032   0.101E+00    0.887E-01
DAV:  22    -0.249394568266E+03   -0.39258E-04   -0.61785E-04 15336   0.159E-01    0.910E-01
DAV:  23    -0.249394538637E+03    0.29629E-04   -0.51770E-04 16960   0.344E-01    0.799E-01
DAV:  24    -0.249394684157E+03   -0.14552E-03   -0.17899E-03 15624   0.572E-01    0.112E+00
DAV:  25    -0.249395487419E+03   -0.80326E-03   -0.16495E-03 18200   0.360E-01    0.179E+00
DAV:  26    -0.249396011488E+03   -0.52407E-03   -0.11677E-03 18144   0.274E-01    0.213E+00
DAV:  27    -0.249396254954E+03   -0.24347E-03   -0.20966E-03 16784   0.427E-01    0.265E+00
DAV:  28    -0.249396441652E+03   -0.18670E-03   -0.46824E-03 17144   0.602E-01    0.340E+00
DAV:  29    -0.249396404780E+03    0.36872E-04   -0.13626E-03 17032   0.280E-01    0.373E+00
DAV:  30    -0.249396221287E+03    0.18349E-03   -0.97257E-04 16912   0.291E-01    0.441E+00
DAV:  31    -0.249396154259E+03    0.67028E-04   -0.16402E-03 17800   0.356E-01    0.528E+00
DAV:  32    -0.249396184183E+03   -0.29924E-04   -0.16464E-04 14696   0.873E-02    0.523E+00
DAV:  33    -0.249396154083E+03    0.30100E-04   -0.36866E-04 16888   0.177E-01    0.471E+00
DAV:  34    -0.249395897611E+03    0.25647E-03   -0.41350E-03 17352   0.593E-01    0.276E+00
DAV:  35    -0.249395732383E+03    0.16523E-03   -0.37946E-03 18616   0.551E-01    0.124E+00
DAV:  36    -0.249395725080E+03    0.73026E-05   -0.93074E-04 18176   0.265E-01    0.540E-01
DAV:  37    -0.249395698631E+03    0.26449E-04   -0.13993E-03 17712   0.389E-01    0.725E-01
DAV:  38    -0.249395733365E+03   -0.34734E-04   -0.18347E-04 16016   0.937E-02    0.697E-01
DAV:  39    -0.249395731548E+03    0.18177E-05   -0.56036E-05 14512   0.724E-02    0.511E-01
DAV:  40    -0.249395740842E+03   -0.92941E-05   -0.67050E-05 16048   0.696E-02    0.213E-01
DAV:  41    -0.249395737344E+03    0.34979E-05   -0.97965E-05 15528   0.108E-01    0.323E-01
DAV:  42    -0.249395741068E+03   -0.37239E-05   -0.11052E-05 10008   0.263E-02
   1 F= -.24939574E+03 E0= -.24939574E+03  d E =-.146488E-11  mag=     5.9993

The lowest states of the two searches for EuAs3W4O21, in the potential:
group  atoms  Å³/atom  meV/atom
P1        58    14.41       0.0
P1        58    14.35       3.7
P1        58    15.00       7.3
P1        58    14.47       8.7
P1        58    14.07      11.1
P1        58    14.60      16.9
P1        58    16.22      28.9
P1        58    16.13      29.1
P1        58    14.79      29.8
P1        58    16.96      30.1
P1        58    13.67      30.9
P1        58    14.25      31.3

The lowest of them:
P1; a 9.720, b 10.220, c 10.389, α 115.6, β 90.8, γ 113.0
Eu 0.352 0.007 0.530
Eu 0.937 0.054 0.370
As 0.760 0.141 0.684
As 0.715 0.708 0.876
As 0.462 0.298 0.414
As 0.062 0.008 0.026
As 0.250 0.448 0.518
As 0.951 0.429 0.399
W 0.960 0.645 0.230
W 0.774 0.653 0.544
W 0.103 0.471 0.897
W 0.549 0.412 0.025
W 0.445 0.045 0.067
W 0.082 0.059 0.713
W 0.486 0.754 0.165
W 0.513 0.833 0.719
O 0.638 0.416 0.415
O 0.626 0.720 0.574
O 0.905 0.818 0.963
O 0.046 0.096 0.926
O 0.421 0.259 0.549
O 0.403 0.819 0.311
O 0.377 0.607 0.670
O 0.867 0.248 0.382
O 0.868 0.057 0.590
O 0.499 0.306 0.837
O 0.207 0.959 0.003
O 0.116 0.558 0.788
O 0.128 0.276 0.801
O 0.679 0.893 0.242
O 0.413 0.828 0.576
O 0.928 0.568 0.546
O 0.434 0.867 0.077
O 0.058 0.109 0.199
O 0.360 0.397 0.393
O 0.400 0.119 0.264
O 0.617 0.627 0.974
O 0.928 0.852 0.671
O 0.817 0.662 0.382
O 0.641 0.828 0.870
O 0.931 0.802 0.226
O 0.039 0.581 0.064
O 0.126 0.756 0.368
O 0.919 0.443 0.248
O 0.874 0.325 0.820
O 0.745 0.472 0.083
O 0.687 0.029 0.773
O 0.617 0.123 0.582
O 0.488 0.565 0.159
O 0.139 0.296 0.539
O 0.450 0.247 0.067
O 0.247 0.039 0.745
O 0.296 0.573 0.000
O 0.106 0.024 0.531
O 0.154 0.508 0.436
O 0.424 0.929 0.857
O 0.638 0.148 0.111
O 0.720 0.587 0.706
Eu has 7 O at 2.29–2.52 Å; As has 4 O at 1.62–1.77 Å; W has 4 to 6 O at 1.69–2.13 Å, not counting any longer bonds.

The lowest of them:
P1; a 5.117, b 5.363, c 10.386, α 85.9, β 81.3, γ 82.6
Eu 0.901 0.042 0.256
As 0.529 0.626 0.140
As 0.299 0.333 0.962
As 0.660 0.798 0.587
W 0.262 0.492 0.442
W 0.896 0.230 0.748
O 0.634 0.325 0.158
O 0.597 0.211 0.886
O 0.072 0.419 0.860
O 0.341 0.626 0.012
O 0.679 0.584 0.709
O 0.583 0.335 0.419
O 0.315 0.735 0.273
O 0.769 0.805 0.110
O 0.112 0.316 0.345
O 0.195 0.136 0.080
O 0.082 0.954 0.782
O 0.127 0.343 0.602
O 0.375 0.796 0.525
O 0.677 0.086 0.641
O 0.905 0.766 0.456
Eu has 7 O at 2.21–2.62 Å; As has 4 O at 1.63–1.75 Å; W has 6 O at 1.69–2.19 Å.

The lowest states of the two searches for EuAsWO7, in the potential:
group  atoms  Å³/atom  meV/atom
P-1       20    13.11       0.0
P-1       20    13.51       6.8
P1        20    14.25       8.0
P-1       20    12.99      10.9
P-1       20    14.73      13.4
P-1       20    14.03      14.0
P-1       20    13.82      14.1
P21       20    13.63      15.6
Cc        20    13.04      17.0
P1        20    14.06      19.6
P1        20    13.89      27.1
P1        10    13.36      29.0

The lowest of them:
P-1; a 5.778, b 7.023, c 7.532, α 65.1, β 88.0, γ 72.2
Eu 2i 0.272 0.718 0.075
As 2i 0.258 0.157 0.261
W 2i 0.771 0.702 0.357
O 2i 0.416 0.327 0.133
O 2i 0.603 0.099 0.731
O 2i 0.028 0.746 0.834
O 2i 0.158 0.107 0.871
O 2i 0.119 0.540 0.369
O 2i 0.362 0.459 0.702
O 2i 0.738 0.885 0.499
Eu has 8 O at 2.24–2.56 Å; As has 4 O at 1.64–1.71 Å; W has 6 O at 1.74–2.13 Å.

The lowest states of the two searches for EuAsW2O10, in the potential:
group  atoms  Å³/atom  meV/atom
Cm        14    13.12       0.0
Pc        28    13.15       0.6
Cm        28    13.15       2.5
Cm        14    13.19       4.8
P-1       28    13.12      12.3
P-1       28    13.11      12.3
P1        28    13.18      17.8
P1        28    13.04      19.4
P1        28    13.04      19.4
P-1       28    13.28      20.9
P1        28    13.01      21.0
P1        28    13.37      21.1

The lowest of them:
Cm; a 7.445, b 7.220, c 6.834, α 90.0, β 91.4, γ 90.0
Eu 2a 0.647 0.000 0.264
As 2a 0.150 0.000 0.294
W 4b 0.624 0.750 0.735
O 2a 0.601 0.000 0.624
O 4b 0.654 0.703 0.427
O 2a 0.948 0.000 0.185
O 4b 0.392 0.303 0.705
O 4b 0.637 0.813 0.980
O 2a 0.197 0.000 0.757
O 2a 0.344 0.000 0.182
Eu has 7 O at 2.31–2.49 Å; As has 4 O at 1.66–1.72 Å; W has 6 O at 1.73–2.15 Å.

The lowest states of the two searches for Eu2As4W3O22, in the potential:
group  atoms  Å³/atom  meV/atom
P1        62    13.79       0.0
P1        62    14.15       0.4
P1        62    14.08       1.3
P1        62    13.98       3.4
P1        62    13.89       6.6
P1        62    13.74       7.3
P1        62    14.51      18.3
P1        62    14.57      21.2
P1        62    14.34      25.0
P1        62    14.64      28.6
P1        62    14.67      31.0
P1        62    14.70      32.9

The lowest of them:
P1; a 7.182, b 7.247, c 16.695, α 80.8, β 88.7, γ 85.2
Eu 0.980 0.162 0.743
Eu 0.999 0.884 0.288
Eu 0.497 0.560 0.304
Eu 0.534 0.535 0.736
As 0.904 0.265 0.509
As 0.907 0.689 0.507
As 0.552 0.009 0.500
As 0.499 0.072 0.686
As 0.488 0.042 0.313
As 0.020 0.379 0.331
As 0.017 0.686 0.689
As 0.327 0.527 0.934
W 0.349 0.624 0.536
W 0.027 0.680 0.072
W 0.657 0.141 0.911
W 0.522 0.703 0.080
W 0.226 0.098 0.967
W 0.846 0.258 0.095
O 0.516 0.493 0.601
O 0.524 0.136 0.578
O 0.685 0.901 0.321
O 0.420 0.578 0.440
O 0.073 0.291 0.435
O 0.008 0.802 0.427
O 0.911 0.786 0.596
O 0.973 0.174 0.599
O 0.350 0.878 0.536
O 0.754 0.142 0.464
O 0.115 0.533 0.541
O 0.666 0.795 0.496
O 0.645 0.418 0.089
O 0.488 0.656 0.963
O 0.764 0.136 0.011
O 0.315 0.556 0.834
O 0.790 0.734 0.037
O 0.102 0.203 0.882
O 0.029 0.803 0.154
O 0.121 0.878 0.989
O 0.242 0.632 0.668
O 0.894 0.500 0.718
O 0.167 0.548 0.304
O 0.807 0.489 0.327
O 0.332 0.893 0.294
O 0.484 0.260 0.266
O 0.289 0.155 0.711
O 0.651 0.205 0.719
O 0.096 0.189 0.050
O 0.442 0.033 0.894
O 0.560 0.845 0.705
O 0.675 0.364 0.853
O 0.439 0.942 0.051
O 0.600 0.695 0.181
O 0.304 0.604 0.102
O 0.054 0.188 0.291
O 0.820 0.005 0.863
O 0.986 0.855 0.743
O 0.113 0.546 0.976
O 0.817 0.100 0.181
O 0.407 0.299 0.971
O 0.980 0.447 0.130
O 0.793 0.487 0.501
O 0.436 0.100 0.412
Eu has 6 or 7 O at 2.23–2.60 Å; As has 4 or 5 O at 1.62–1.84 Å; W has 4 to 6 O at 1.71–2.21 Å, not counting any longer bonds.

The lowest states of the two searches for EuAs5W3O23, in the potential:
group  atoms  Å³/atom  meV/atom
P1        32    14.83       0.0
P1        32    14.45       7.4
P1        32    13.73       8.5
P1        32    13.88       9.0
P1        32    13.92       9.6
P1        64    14.57      12.4
P1        64    15.21      85.6
P1        64    14.73      89.7
P1        64    15.30      90.6
P1        64    14.39      93.3
P1        64    15.18      93.6
P1        64    14.91      94.9

The lowest of them:
P1; a 7.230, b 7.703, c 9.199, α 86.7, β 83.2, γ 68.9
Eu 0.781 0.877 0.203
As 0.835 0.549 0.706
As 0.678 0.953 0.577
As 0.457 0.053 0.876
As 0.037 0.437 0.408
As 0.873 0.291 0.198
W 0.149 0.519 0.958
W 0.371 0.616 0.265
W 0.334 0.758 0.651
O 0.630 0.393 0.246
O 0.412 0.866 0.823
O 0.852 0.634 0.384
O 0.921 0.096 0.115
O 0.622 0.539 0.674
O 0.982 0.249 0.364
O 0.273 0.400 0.347
O 0.253 0.585 0.778
O 0.257 0.245 0.899
O 0.130 0.768 0.250
O 0.110 0.933 0.649
O 0.992 0.434 0.127
O 0.488 0.896 0.536
O 0.592 0.006 0.012
O 0.508 0.761 0.219
O 0.591 0.110 0.716
O 0.843 0.769 0.668
O 0.771 0.026 0.426
O 0.034 0.404 0.596
O 0.353 0.648 0.477
O 0.342 0.510 0.069
O 0.902 0.493 0.871
O 0.993 0.745 0.001
Eu has 7 O at 2.30–2.43 Å; As has 4 O at 1.62–1.78 Å; W has 6 O at 1.69–2.18 Å.
